# The study of a defect in HSE06 for S1: Zn3BP3O12

Its self-consistent runs, the preliminary ones and those for corrections included. Energies and band edges depend on the cutoff and k-points, and different programs and functionals share no zero. A gap that is reported also takes in k-points off these meshes
| Program | Functional | Cutoff (eV) | Cell | Å³/atom | k-points | Energy (eV) | Band edges on its mesh (eV) | Pressure (GPa) | Largest force (eV/Å) |
| --- | --- | --- | --- | --- | --- | --- | --- | --- | --- |
| Our DFT code | r2scan+rvv10 | 500 | Zn6B2P6O24 | 11.126 | 11 | −38472.99098 | 4.3915 9.0787 | 0.071 | 0.1122 |
| Our DFT code | r2scan+rvv10 | 500 | Zn6B2P6O24 | 11.124 | 11 | −38472.99328 | 4.3944 9.0890 | 0.002 | 0.0066 |
| Our DFT code | r2scan+rvv10 | 500 | Zn6B2P6O24 | 11.124 | 33 | −38472.99327 | 4.3948 9.0890 | 0.003 | 0.0066 |
| Our DFT code | r2scan (the frozen core as stored) | 500 | Zn6B2P6O24 | 11.124 | 11 | −38489.71630 | 4.3986 9.1556 | 0.903 | 0.0963 |
| Our DFT code | r2scan (the frozen core as stored) | 500 | Zn6B2P6O24 | 11.124 | 33 | −38489.71629 | 4.3989 9.1556 | 0.903 | 0.0963 |
| Our DFT code | r2scan (the frozen core as stored) | 500 | Zn6B2P6O24 | 11.124 | 33 | −38489.71629 | 4.3989 9.1556 |  |  |
| Our DFT code | hse06 (the frozen core as stored) | 500 | Zn6B2P6O24 | 11.124 | 8 | −38396.25485 | 3.4839 9.5970 |  |  |
| Our DFT code | r2scan (the frozen core as stored) | 500 | Zn6B2P6O24 | 11.124 | 17 | −38489.71634 | 4.3963 9.1556 | 0.903 | 0.0963 |
| VASP | r2scan | 420 | Zn6B2P6O24 | 11.124 | 17 | −350.40164 |  | −2.287 | 0.3401 |
| VASP | r2scan+rvv10 | 420 | Zn6B2P6O24 | 11.124 | 17 | −343.10122 |  | −3.291 | 0.2722 |
| Our DFT code | r2scan | 500 | Zn6B2P6O24 | 11.124 | 11 | −38489.74116 | 4.4043 9.1601 | 1.036 | 0.0667 |
| Our DFT code | r2scan | 500 | Zn6B2P6O24 | 11.124 | 33 | −38489.74116 | 4.4045 9.1601 | 1.036 | 0.0667 |
| Our DFT code | r2scan | 500 | Zn6B2P6O24 | 11.124 | 11 | −38489.74116 | 4.4043 9.1601 |  |  |

Its other runs
| Program | Run | Functional | Cutoff or basis | Atoms | k-mesh | Charge | Energy (eV) | Levels round the gap (eV) |
| --- | --- | --- | --- | --- | --- | --- | --- | --- |
| VASP | supercell | pbesol | 420 eV | 114 | one point |  | −785.14186 | 1.291 1.313 5.838 6.407 |
| VASP | supercell | pbesol | 420 eV | 114 | one point | +1 | −785.09085 | 1.310 1.356 5.758 6.291 |
| VASP | supercell | pbesol | 420 eV | 114 | one point | +1 | −784.89002 | 1.312 1.337 5.829 6.391 |
| VASP | supercell | pbesol | 420 eV | 114 | one point | +1 | −784.43914 | 1.328 1.353 5.831 6.398 |
| VASP | supercell | pbesol | 420 eV | 114 | one point | -1 | −775.07345 | 1.586 3.675 5.949 6.429 |
| VASP | supercell | pbesol | 420 eV | 114 | one point | -1 | −775.89915 | 1.567 2.894 5.858 6.380 |
| VASP | supercell | pbesol | 420 eV | 114 | one point | -1 | −776.26120 | 1.339 2.526 5.836 6.377 |
| VASP | supercell | pbesol | 420 eV | 114 | one point | -1 | −776.70825 | 1.469 1.905 5.858 6.371 |
| VASP | supercell | pbesol | 420 eV | 114 | one point | +1 | −785.08709 | 1.305 1.360 5.755 6.288 |
| VASP | supercell | pbesol | 420 eV | 114 | one point |  | −779.38428 | 1.348 5.643 6.169 6.489; 1.312 1.354 5.735 6.266 |
| VASP | supercell | pbesol | 420 eV | 114 | one point |  | −778.92580 | 1.385 1.855 5.883 6.419; 1.318 1.389 2.677 5.897 |
| VASP | supercell | pbesol | 420 eV | 114 | one point |  | −779.38346 | 1.347 5.659 6.183 6.495; 1.310 1.353 5.743 6.274 |
| VASP | supercell | r2scan+rvv10 | 420 eV | 114 | one point |  | −1029.34389 | 0.954 0.975 6.169 6.745 |
| VASP | supercell | r2scan+rvv10 | 420 eV | 114 | one point | +1 | −1029.51698 | 0.965 1.022 6.078 6.618 |
| VASP | supercell | r2scan+rvv10 | 420 eV | 114 | one point | -1 | −1021.24461 | 1.133 1.758 6.186 6.698 |
| VASP | supercell | r2scan+rvv10 | 420 eV | 114 | one point |  | −1023.42735 | 1.051 1.563 6.210 6.749; 0.977 1.055 3.272 6.232 |
| VASP | supercell distorted for a carrier | pbesol | 420 eV | 114 | one point | +1 | −783.92326 | 1.405 1.440 4.030 6.012 |
| VASP | supercell distorted for a carrier | r2scan+rvv10 | 420 eV | 114 | one point | +1 | −1028.25942 | 1.077 1.112 4.153 6.333 |
| VASP | supercell | pbesol | 420 eV | 114 | one point | +1 | −785.08757 | 1.310 1.351 5.757 6.290 |
| VASP | supercell | pbesol | 420 eV | 114 | one point |  | −785.13929 | 1.297 1.321 5.843 6.415 |
| VASP | supercell | hse06 | 420 eV | 114 | one point | +1 | −936.87899 | 0.046 0.109 6.569 7.120 |
| VASP | supercell | hse06 | 420 eV | 114 | one point |  | −937.44112 | 0.033 0.060 6.660 7.248 |
| VASP | supercell | hse06 | 420 eV | 114 | one point |  | −930.46563 | 0.122 0.884 6.698 7.251; 0.067 0.127 3.504 6.723 |
| VASP | supercell | hse06 | 420 eV | 114 | one point | -1 | −928.34181 | 0.209 1.101 6.669 7.195 |
| VASP | supercell | hse06 | 420 eV | 114 | one point |  | −930.81600 | 0.202 4.992 6.757 7.321; 0.139 0.299 6.484 6.998 |
